# Phonons of S1 in DFT: PoPtO3

Calculated with VASP (r²SCAN+rVV10) and phonopy.

## The displacements

| Run | Atom | Displacement (Å) | Energy above the undisplaced cell (meV) | Restoring force over displacement (eV/Å²) | Electronic steps |
| --- | --- | --- | --- | --- | --- |
| 1 | O 1 | −0.0165 −0.0114 −0.0000 | 3.13 | 14.654 | 10 |
| 2 | O 1 | 0.0000 0.0108 −0.0168 | 3.56 | 16.858 | 10 |
| 3 | O 5 | −0.0165 −0.0114 −0.0000 | 3.37 | 15.351 | 10 |
| 4 | O 5 | 0.0000 0.0108 −0.0168 | 3.62 | 16.872 | 10 |
| 5 | O 9 | −0.0165 −0.0114 −0.0000 | 3.35 | 15.329 | 10 |
| 6 | O 9 | 0.0000 0.0108 −0.0168 | 3.49 | 16.297 | 10 |
| 7 | O 13 | −0.0165 −0.0114 −0.0000 | 3.12 | 14.686 | 10 |
| 8 | O 13 | 0.0000 0.0108 −0.0168 | 3.49 | 16.266 | 10 |
| 9 | O 17 | −0.0165 −0.0114 −0.0000 | 1.42 | 6.006 | 10 |
| 10 | O 17 | −0.0165 0.0114 −0.0000 | 3.58 | 16.827 | 10 |
| 11 | O 17 | 0.0000 0.0108 −0.0168 | 2.65 | 12.128 | 10 |
| 12 | O 21 | −0.0165 −0.0114 −0.0000 | 1.53 | 5.981 | 10 |
| 13 | O 21 | −0.0165 0.0114 −0.0000 | 3.75 | 17.158 | 10 |
| 14 | O 21 | 0.0000 0.0108 −0.0168 | 2.81 | 13.049 | 10 |
| 15 | O 25 | −0.0165 −0.0114 −0.0000 | 3.65 | 17.097 | 10 |
| 16 | O 25 | −0.0165 0.0114 −0.0000 | 1.43 | 5.987 | 10 |
| 17 | O 25 | 0.0000 0.0108 −0.0168 | 2.76 | 13.009 | 10 |
| 18 | O 29 | −0.0165 −0.0114 −0.0000 | 3.57 | 16.816 | 10 |
| 19 | O 29 | −0.0165 0.0114 −0.0000 | 1.41 | 6.010 | 10 |
| 20 | O 29 | 0.0000 0.0108 −0.0168 | 2.68 | 11.890 | 10 |
| 21 | Pt 49 | −0.0165 −0.0114 −0.0000 | 6.62 | 31.825 | 10 |
| 22 | Pt 49 | −0.0165 0.0114 −0.0000 | 3.39 | 15.550 | 10 |
| 23 | Pt 49 | 0.0000 0.0108 −0.0168 | 4.90 | 23.153 | 10 |
| 24 | Pt 53 | −0.0165 −0.0114 −0.0000 | 6.68 | 31.874 | 10 |
| 25 | Pt 53 | −0.0165 0.0114 −0.0000 | 3.40 | 15.573 | 10 |
| 26 | Pt 53 | 0.0000 0.0108 −0.0168 | 8.25 | 39.606 | 10 |
| 27 | Po 65 | −0.0165 −0.0114 −0.0000 | 3.38 | 14.706 | 10 |
| 28 | Po 65 | 0.0000 0.0108 −0.0168 | 3.49 | 15.484 | 10 |
| 29 | Po 69 | −0.0165 −0.0114 −0.0000 | 3.46 | 15.472 | 10 |
| 30 | Po 69 | 0.0000 0.0108 −0.0168 | 3.24 | 14.895 | 10 |
| 31 | Po 73 | −0.0165 −0.0114 −0.0000 | 3.40 | 15.456 | 10 |
| 32 | Po 73 | 0.0000 0.0108 −0.0168 | 3.47 | 15.452 | 10 |
| 33 | Po 77 | −0.0165 −0.0114 −0.0000 | 2.94 | 14.733 | 10 |
| 34 | Po 77 | 0.0000 0.0108 −0.0168 | 3.28 | 14.921 | 10 |
| 35 | O 1 | 0.0165 0.0114 0.0000 | 3.38 | 15.344 | 10 |
| 36 | O 1 | −0.0000 −0.0108 0.0168 | 3.58 | 16.267 | 10 |
| 37 | O 5 | 0.0165 0.0114 0.0000 | 3.15 | 14.699 | 10 |
| 38 | O 5 | −0.0000 −0.0108 0.0168 | 3.52 | 16.263 | 10 |
| 39 | O 9 | 0.0165 0.0114 0.0000 | 3.16 | 14.673 | 10 |
| 40 | O 9 | −0.0000 −0.0108 0.0168 | 3.66 | 16.859 | 10 |
| 41 | O 13 | 0.0165 0.0114 0.0000 | 3.40 | 15.348 | 10 |
| 42 | O 13 | −0.0000 −0.0108 0.0168 | 3.65 | 16.863 | 10 |
| 43 | O 17 | 0.0165 0.0114 0.0000 | 1.50 | 5.996 | 10 |
| 44 | O 17 | 0.0165 −0.0114 0.0000 | 3.73 | 17.135 | 10 |
| 45 | O 17 | −0.0000 −0.0108 0.0168 | 2.67 | 11.896 | 10 |
| 46 | O 21 | 0.0165 0.0114 0.0000 | 1.39 | 5.996 | 10 |
| 47 | O 21 | 0.0165 −0.0114 0.0000 | 3.56 | 16.827 | 10 |
| 48 | O 21 | −0.0000 −0.0108 0.0168 | 2.92 | 13.002 | 10 |
| 49 | O 25 | 0.0165 0.0114 0.0000 | 3.64 | 16.798 | 10 |
| 50 | O 25 | 0.0165 −0.0114 0.0000 | 1.49 | 6.017 | 10 |
| 51 | O 25 | −0.0000 −0.0108 0.0168 | 2.97 | 13.020 | 10 |
| 52 | O 29 | 0.0165 0.0114 0.0000 | 3.73 | 17.141 | 10 |
| 53 | O 29 | 0.0165 −0.0114 0.0000 | 1.51 | 5.994 | 10 |
| 54 | O 29 | −0.0000 −0.0108 0.0168 | 2.65 | 12.144 | 10 |
| 55 | Pt 49 | 0.0165 0.0114 0.0000 | 6.63 | 31.840 | 10 |
| 56 | Pt 49 | 0.0165 −0.0114 0.0000 | 3.36 | 15.577 | 10 |
| 57 | Pt 49 | −0.0000 −0.0108 0.0168 | 4.88 | 23.137 | 10 |
| 58 | Pt 53 | 0.0165 0.0114 0.0000 | 6.58 | 31.806 | 10 |
| 59 | Pt 53 | 0.0165 −0.0114 0.0000 | 3.34 | 15.556 | 10 |
| 60 | Pt 53 | −0.0000 −0.0108 0.0168 | 8.11 | 39.616 | 10 |
| 61 | Po 65 | 0.0165 0.0114 0.0000 | 3.17 | 15.454 | 10 |
| 62 | Po 65 | −0.0000 −0.0108 0.0168 | 3.10 | 14.907 | 10 |
| 63 | Po 69 | 0.0165 0.0114 0.0000 | 3.10 | 14.723 | 10 |
| 64 | Po 69 | −0.0000 −0.0108 0.0168 | 3.35 | 15.472 | 10 |
| 65 | Po 73 | 0.0165 0.0114 0.0000 | 3.14 | 14.719 | 10 |
| 66 | Po 73 | −0.0000 −0.0108 0.0168 | 3.12 | 14.942 | 10 |
| 67 | Po 77 | 0.0165 0.0114 0.0000 | 3.61 | 15.459 | 10 |
| 68 | Po 77 | −0.0000 −0.0108 0.0168 | 3.30 | 15.473 | 10 |

## The run that the report quotes

```
DAV:   4    -0.210312657118E+04   -0.24800E-02   -0.33106E-02 14670   0.950E-01    0.798E-01
DAV:   5    -0.210312764906E+04   -0.10779E-02   -0.48436E-03 14790   0.229E-01    0.437E-01
DAV:   6    -0.210312778110E+04   -0.13204E-03   -0.90809E-04 14775   0.136E-01    0.165E-01
DAV:   7    -0.210312781104E+04   -0.29944E-04   -0.26030E-04 13890   0.738E-02    0.380E-02
DAV:   8    -0.210312780987E+04    0.11766E-05   -0.32119E-05 12600   0.209E-02    0.196E-02
DAV:   9    -0.210312781286E+04   -0.29918E-05   -0.16327E-06  5625   0.768E-03    0.869E-03
DAV:  10    -0.210312781308E+04   -0.22230E-06   -0.96257E-07  5400   0.622E-03
   1 F= -.21031278E+04 E0= -.21031278E+04  d E =-.402891E-35
```

```
  FREE ENERGIE OF THE ION-ELECTRON SYSTEM (eV)
  ---------------------------------------------------
  free  energy   TOTEN  =     -2103.12781308 eV

  energy  without entropy=    -2103.12781308  energy(sigma->0) =    -2103.12781308
 POSITION                                       TOTAL-FORCE (eV/Angst)
 -----------------------------------------------------------------------------------
     -7.57969      6.33524     -3.94293        -0.005099     -0.008574     -0.006194
    -12.16753     -0.00000     -3.94443        -0.005354      0.000212     -0.003657
     -7.57969     -0.00000     -3.94293         0.041670      0.126465     -0.116277
    -12.16753      6.33524     -3.94443        -0.003080     -0.000731     -0.003523
     -8.47434      6.33524     -8.88828         0.003842      0.000863      0.000973
     -3.88650      6.33524     -8.88678         0.004058     -0.000299      0.001887
     -8.47434     -0.00000     -8.88828         0.006187      0.003505      0.003429
    -13.06218      6.33524     -8.88977         0.004701      0.002388     -0.000810
     -6.18141      3.16762     -5.95192         0.057723      0.143586     -0.127716
     -1.59357      3.16762     -5.95042         0.003440     -0.000552     -0.003461
    -15.35709      3.16762     -5.95491         0.003819     -0.009424     -0.006165
    -10.76925      3.16762     -5.95342         0.005763     -0.001573     -0.003333
     -5.28607      3.16762     -1.00637        -0.003510      0.002864     -0.000172
     -9.87391     -3.16762     -1.00787        -0.005707     -0.001023     -0.001785
    -14.46175      3.16762     -1.00937        -0.005828      0.000151     -0.002647
     -9.87391      3.16762     -1.00787        -0.004982      0.001683     -0.004592
     -5.67443      4.68845     -3.35079        -0.006711      0.005444     -0.001896
    -10.26227     -1.64679     -3.35229        -0.006299     -0.001643     -0.001150
     -5.67443     -1.64679     -3.35079        -0.001437     -0.004602     -0.001942
    -10.26227      4.68845     -3.35229         0.001386     -0.003652      0.000264
     -5.79185      1.64668     -8.29541        -0.000045      0.003857     -0.000686
    -10.37969      7.98192     -8.29691         0.003630      0.000422     -0.002379
     -5.79185      7.98192     -8.29541         0.004551     -0.001249     -0.003441
    -10.37969      1.64668     -8.29691         0.010758     -0.002197     -0.000841
     -8.08660      1.52068     -6.54444        -0.049820      0.068555     -0.139309
    -12.67444      7.85592     -6.54594        -0.000301      0.004614     -0.006191
     -8.08660      7.85592     -6.54444        -0.001435     -0.001257     -0.004530
    -12.67444      1.52068     -6.54594        -0.001279     -0.000930     -0.004989
     -7.96864      4.81439     -1.59950        -0.006515     -0.002106      0.000253
    -12.55648     -1.52085     -1.60100        -0.002053      0.007799      0.007964
     -7.96864     -1.52085     -1.59950        -0.006759     -0.004314      0.007610
    -12.55648      4.81439     -1.60100        -0.004078     -0.000153      0.002451
     -8.08660      4.81456     -6.54444         0.001499     -0.005257     -0.005064
     -3.49876      4.81456     -6.54294        -0.003321     -0.002440     -0.004312
    -17.26228      4.81456     -6.54744        -0.003835      0.004747     -0.005117
    -12.67444      4.81456     -6.54594         0.004304     -0.004383     -0.003001
     -7.96864      1.52085     -1.59950        -0.008989      0.004007      0.004155
     -3.38080      1.52085     -1.59800         0.002003     -0.002122      0.003940
    -17.14432      1.52085     -1.60250        -0.004315     -0.001226      0.001373
    -12.55648      1.52085     -1.60100        -0.005117      0.000347      0.002442
     -5.67443      1.64679     -3.35079        -0.044350      0.067923     -0.124590
     -1.08659      1.64679     -3.34929        -0.003981     -0.001519     -0.000683
    -14.85011      1.64679     -3.35378        -0.004135     -0.001941     -0.000209
    -10.26227      1.64679     -3.35229        -0.002917      0.003944     -0.001883
     -5.79185      4.68856     -8.29541         0.001966     -0.004306      0.001580
     -1.20401      4.68856     -8.29391         0.006615      0.007876      0.002162
    -14.96753      4.68856     -8.29841         0.002123     -0.002028     -0.005668
    -10.37969      4.68856     -8.29691         0.004515     -0.000208     -0.003513
     -9.17542      4.75150     -0.00310         0.001289     -0.001875     -0.002272
    -13.76326     -1.58373     -0.00460         0.001283     -0.001789     -0.002226
     -9.17542     -1.58373     -0.00310         0.002433     -0.003359     -0.001383
     -4.58758     -1.58373     -0.00160         0.002383     -0.003336     -0.001289
     -6.88072      1.59455     -4.96460         0.057118     -0.456145      0.652726
    -11.46856      7.91900     -4.94926         0.003516      0.000071      0.005057
     -6.88072      7.91900     -4.94776         0.004895      0.004150     -0.002244
    -11.46856      1.58376     -4.94926         0.003604     -0.000025      0.004925
     -9.17545      1.58371     -0.00310         0.003167      0.001226     -0.003575
     -4.58761      1.58371     -0.00160         0.002286      0.003383     -0.002087
     -9.17545     -4.75152     -0.00310         0.002193      0.003362     -0.002219
    -13.76329      1.58371     -0.00460         0.003186      0.001243     -0.003517
     -6.88069      4.75145     -4.94776        -0.000574      0.025582      0.018467
     -2.29285      4.75145     -4.94626         0.008026      0.002680      0.001468
     -6.88069     -1.58378     -4.94776        -0.000571      0.025485      0.018536
    -11.46853      4.75145     -4.94926         0.001240      0.000099      0.003046
     -4.95360      6.33524     -6.97724         0.009673      0.008252      0.008676
     -9.54144      0.00000     -6.97874        -0.015514     -0.041944      0.005315
    -14.12928      6.33524     -6.98024         0.007503     -0.008432      0.018663
     -9.54144      6.33524     -6.97874         0.004161      0.004318      0.009142
     -8.80870      3.16762     -2.91817         0.008073     -0.007805      0.006438
     -4.22086      3.16762     -2.91667        -0.014212     -0.041358     -0.006939
     -8.80870     -3.16762     -2.91817         0.010598      0.008746     -0.004002
    -13.39654      3.16762     -2.91967         0.004892      0.004637     -0.003628
    -15.69033     -0.00000     -2.03601         0.010139      0.000183      0.010552
    -11.10249      0.00000     -2.03451         0.006919     -0.005148      0.009837
     -6.51465      0.00000     -2.03301        -0.011026      0.038895     -0.089632
     -1.92681      0.00000     -2.03151         0.001456      0.004996      0.008778
     -7.24543      3.16762     -7.86274        -0.035602      0.041173     -0.100762
    -11.83327      9.50286     -7.86424        -0.017761     -0.004726      0.002000
     -7.24543      9.50286     -7.86274        -0.014785      0.000440      0.002490
    -11.83327      3.16762     -7.86424        -0.023289      0.005481      0.000901
 -----------------------------------------------------------------------------------
    total drift:                               -0.000784      0.000353     -0.000236
```

## Frequencies at the wave vectors that the supercell holds, in THz

(0.500, 0.000, 0.000): 1.77 1.78 2.01 2.02 2.10 2.10 2.65 2.65 3.11 3.11 3.22 3.24 3.52 3.52 3.85 3.85 4.28 4.28 4.48 4.48 5.15 5.15 5.15 5.16 5.90 5.92 6.05 6.06 6.28 6.28 7.44 7.45 10.95 10.96 12.04 12.05 13.65 13.65 13.72 13.73 14.16 14.17 15.53 15.53 15.80 15.81 15.85 15.86 17.32 17.32 17.80 17.80 18.57 18.57 18.58 18.59 19.26 19.26 19.97 19.97

(0.250, 0.500, 0.500): 1.87 1.87 1.87 1.87 2.28 2.28 2.29 2.29 2.92 2.92 2.92 2.93 3.78 3.79 3.79 3.79 4.33 4.33 4.34 4.34 4.85 4.85 4.86 4.86 5.90 5.90 5.90 5.90 6.93 6.94 6.94 6.94 11.00 11.01 11.02 11.02 13.56 13.56 13.56 13.57 14.85 14.85 14.85 14.85 15.26 15.27 15.27 15.27 18.02 18.02 18.02 18.02 18.86 18.86 18.86 18.86 19.64 19.64 19.65 19.65
